# Inelastic neutron scattering: Na4MnSiPt2Pb4CSeF36, polymorph S167

The nominal charges in Na4MnSiPt2Pb4CSeF36 are Na +1, Mn +4, Si +4, Pt +4, Pb +2, C +4, Se +4 and F -1.

Inelastic neutron scattering of polymorph S167: peaks of a powder's coherent one-phonon spectrum at 20 K, from the learned potential's phonons, averaged over Q from 2 to 10 1/Å
A peak is a bin, 1.30 meV wide, that stands over three combined standard errors above the dip between it and any higher one. The search starts after the first bin that lies wholly above 0.1 THz, and at most the ten highest are listed. The spectrum is highest at 3.2 meV, with S = 0.3782 ±0.0036, but that bin doesn't pass this test, so the table omits it.
| Energy (meV) | THz | S (fm² per meV and atom) | Standard error of S over ten batches of directions |
| --- | --- | --- | --- |
| 12.3 | 2.98 | 0.1823 | ±0.0017 |
| 16.2 | 3.92 | 0.0909 | ±0.0012 |
| 20.1 | 4.86 | 0.0311 | ±0.0007 |
| 22.7 | 5.48 | 0.0494 | ±0.0006 |
| 26.6 | 6.42 | 0.0613 | ±0.0005 |
| 30.4 | 7.36 | 0.0591 | ±0.0008 |
| 34.3 | 8.30 | 0.0530 | ±0.0006 |
| 38.2 | 9.24 | 0.0371 | ±0.0003 |
| 58.9 | 14.25 | 0.0167 | ±0.0001 |
| 73.2 | 17.70 | 0.0199 | ±0.0002 |

Limits and warnings
The bars cover the sampling alone. Incoherent scattering, absorption, scattering by several phonons and the modes' widths are left out, as is which Q and E an instrument can reach.
With the force constants interpolated between the supercell's own wave vectors, S167 has imaginary modes down to 0.70i THz, which are left out of any sum that meets them. At Γ, where nothing is interpolated, the lowest is 0.70i THz. So the structure may distort when cold, and values that hang on the lowest modes are unsure.
In S167 78% of the rms force at 300 K isn't harmonic, so its values at that temperature and above are rough.
For Na in S167 42% of the rms force isn't harmonic at 100 K, so that element's motion is rough from there.
No separate long-range electric term is added to the phonons, so the splitting of longitudinal from transverse optical modes is missing at Γ and rough near it.
The potential has no spins, and magnetic scattering is left out.

Wall time and hardware
The phonons, the pair distributions and the neutron spectra together, in the learned potential, for S167 (50 atoms in the cell): 40 s on one H100 and 20 CPU cores, both shared with up to five other calculations.
